# The study of a defect in HSE06 for F2-1: TiSi3PbSe9

Its self-consistent runs, the preliminary ones and those for corrections included. Energies and band edges depend on the cutoff and k-points, and different programs and functionals share no zero. A gap that is reported also takes in k-points off these meshes
| Program | Functional | Cutoff (eV) | Cell | Å³/atom | k-points | Energy (eV) | Band edges on its mesh (eV) | Pressure (GPa) | Largest force (eV/Å) |
| --- | --- | --- | --- | --- | --- | --- | --- | --- | --- |
| Our DFT code | r2scan+rvv10 | 500 | Pb4Ti4Si12Se36 | 26.591 | 5 | −262549.63234 | 6.0089 6.8569 | −0.054 | 0.0220 |
| Our DFT code | r2scan+rvv10 | 500 | Pb4Ti4Si12Se36 | 26.512 | 10 | −262549.63658 | 6.0537 6.8892 | −0.001 | 0.0016 |
| Our DFT code | r2scan+rvv10 | 500 | Pb4Ti4Si12Se36 | 26.512 | 20 | −262549.63538 | 6.0561 6.8883 | −0.000 | 0.0015 |
| Our DFT code | r2scan+rvv10 | 500 | Pb4Ti4Si12Se36 | 26.512 | 19 | −262549.63509 | 6.0561 6.8888 | −0.000 | 0.0014 |
| Our DFT code | r2scan (the frozen core as stored) | 500 | Pb4Ti4Si12Se36 | 26.512 | 5 | −262618.93900 | 6.0644 6.9050 | 0.685 | 0.0732 |
| Our DFT code | r2scan (the frozen core as stored) | 500 | Pb4Ti4Si12Se36 | 26.512 | 19 | −262618.93918 | 6.0672 6.9056 | 0.685 | 0.0738 |
| Our DFT code | r2scan (the frozen core as stored) | 500 | Pb4Ti4Si12Se36 | 26.512 | 19 | −262618.93918 | 6.0672 6.9056 |  |  |
| Our DFT code | hse06 (the frozen core as stored) | 500 | Pb4Ti4Si12Se36 | 26.512 | 2 | −262245.03434 | 5.8615 7.2412 |  |  |
| Our DFT code | r2scan (the frozen core as stored) | 500 | Pb4Ti4Si12Se36 | 26.512 | 11 | −262618.93877 | 6.0646 6.9048 | 0.685 | 0.0739 |
| VASP | r2scan | 330 | Pb4Ti4Si12Se36 | 26.512 | 11 | −933.61032 |  | 0.633 | 0.0504 |
| VASP | r2scan+rvv10 | 330 | Pb4Ti4Si12Se36 | 26.512 | 11 | −924.37330 |  | 0.015 | 0.0360 |
| Our DFT code | r2scan | 500 | Pb4Ti4Si12Se36 | 26.512 | 5 | −262618.93388 | 6.0675 6.9083 | 0.731 | 0.0578 |
| Our DFT code | r2scan | 500 | Pb4Ti4Si12Se36 | 26.512 | 19 | −262618.93405 | 6.0703 6.9089 | 0.731 | 0.0583 |
| Our DFT code | r2scan | 500 | Pb4Ti4Si12Se36 | 26.512 | 11 | −262618.93365 | 6.0677 6.9080 |  |  |

Its other runs
| Program | Run | Functional | Cutoff or basis | Atoms | k-mesh | Charge | Energy (eV) | Levels round the gap (eV) |
| --- | --- | --- | --- | --- | --- | --- | --- | --- |
| VASP | supercell | pbesol | 300 eV | 112 | one point |  | −572.88781 | 2.326 2.422 3.155 3.184 |
| VASP | supercell | pbesol | 300 eV | 112 | one point | -1 | −562.83577 | 2.368 2.471 3.155 3.189 |
| VASP | supercell | pbesol | 300 eV | 112 | one point | -1 | −562.96891 | 2.383 2.456 3.160 3.201 |
| VASP | supercell | pbesol | 300 eV | 112 | one point | +1 | −568.50712 | 2.353 2.450 3.065 3.225 |
| VASP | supercell | pbesol | 300 eV | 112 | one point | +1 | −568.49963 | 2.348 2.447 3.072 3.220 |
| VASP | supercell | pbesol | 300 eV | 112 | one point | +1 | −568.40960 | 2.380 2.458 3.145 3.237 |
| VASP | supercell | pbesol | 300 eV | 112 | one point | -1 | −562.04586 | 2.498 3.340 3.349 3.403 |
| VASP | supercell | pbesol | 300 eV | 112 | one point |  | −565.44951 | 2.355 2.439 3.139 3.170; 2.300 2.380 2.487 3.144 |
| VASP | supercell | pbesol | 300 eV | 112 | one point |  | −565.46647 | 2.463 3.072 3.224 3.255; 2.367 2.467 3.226 3.256 |
| VASP | supercell | pbesol | 300 eV | 112 | one point |  | −565.45494 | 2.356 2.435 3.137 3.169; 2.299 2.380 2.482 3.143 |
| VASP | supercell | r2scan+rvv10 | 330 eV | 112 | one point |  | −1848.83890 | 2.329 2.437 3.400 3.440 |
| VASP | supercell | r2scan+rvv10 | 330 eV | 112 | one point | -1 | −1841.82817 | 2.407 2.483 3.424 3.470 |
| VASP | supercell | r2scan+rvv10 | 330 eV | 112 | one point | +1 | −1847.45491 | 2.377 2.478 3.320 3.486 |
| VASP | supercell | r2scan+rvv10 | 330 eV | 112 | one point |  | −1844.37506 | 2.368 2.448 3.411 3.441; 2.341 2.421 2.533 3.412 |
| VASP | supercell distorted for a carrier | pbesol | 300 eV | 112 | one point | -1 | −562.80787 | 2.439 2.685 3.162 3.215 |
| VASP | supercell distorted for a carrier | pbesol | 300 eV | 112 | one point | -1 | −562.83376 | 2.437 2.675 3.157 3.204 |
| VASP | supercell distorted for a carrier | pbesol | 300 eV | 112 | one point | -1 | −562.80931 | 2.441 2.709 3.155 3.204 |
| VASP | supercell distorted for a carrier | pbesol | 300 eV | 112 | one point | -1 | −562.83695 | 2.443 2.682 3.159 3.203 |
| VASP | supercell distorted for a carrier | r2scan+rvv10 | 330 eV | 112 | one point | -1 | −1841.65638 | 2.499 2.813 3.409 3.464 |
| VASP | supercell | pbesol | 300 eV | 112 | one point | -1 | −562.98818 | 2.390 2.467 3.158 3.199 |
| VASP | supercell | pbesol | 300 eV | 112 | one point |  | −572.11739 | 2.438 3.188 3.243 3.280 |
| VASP | supercell | hse06 | 330 eV | 112 | one point | +1 | −643.54592 | 2.129 2.247 3.640 3.809 |
| VASP | supercell | hse06 | 330 eV | 112 | one point |  | −649.24995 | 2.087 2.203 3.711 3.744 |
| VASP | supercell | hse06 | 330 eV | 112 | one point |  | −640.24300 | 2.088 2.211 3.733 3.754; 2.105 2.210 2.497 3.732 |
| VASP | supercell | hse06 | 330 eV | 112 | one point | -1 | −637.86033 | 2.173 2.249 3.729 3.791 |
| VASP | supercell | hse06 | 330 eV | 112 | one point |  | −640.31586 | 2.079 2.205 3.734 3.763; 2.072 2.197 2.758 3.734 |
